# The study of a defect in HSE06 for F1-1: K2Ca2Ge3F18

Its self-consistent runs, the preliminary ones and those for corrections included. Energies and band edges depend on the cutoff and k-points, and different programs and functionals share no zero. A gap that is reported also takes in k-points off these meshes
| Program | Functional | Cutoff (eV) | Cell | Å³/atom | k-points | Energy (eV) | Band edges on its mesh (eV) | Pressure (GPa) | Largest force (eV/Å) |
| --- | --- | --- | --- | --- | --- | --- | --- | --- | --- |
| Our DFT code | r2scan+rvv10 | 500 | K4Ca4Ge6F36 | 13.866 | 8 | −68455.16041 | 0.8112 7.8924 | −0.384 | 0.1218 |
| Our DFT code | r2scan+rvv10 | 500 | K4Ca4Ge6F36 | 13.857 | 8 | −68455.16647 | 0.8202 7.9469 | 0.000 | 0.0038 |
| Our DFT code | r2scan+rvv10 | 500 | K4Ca4Ge6F36 | 13.857 | 22 | −68455.16651 | 0.8202 7.9469 | 0.000 | 0.0038 |
| Our DFT code | r2scan (the frozen core as stored) | 500 | K4Ca4Ge6F36 | 13.857 | 8 | −68480.67258 | 0.8226 8.0109 | 0.877 | 0.0236 |
| Our DFT code | r2scan (the frozen core as stored) | 500 | K4Ca4Ge6F36 | 13.857 | 22 | −68480.67262 | 0.8226 8.0109 | 0.877 | 0.0236 |
| Our DFT code | r2scan (the frozen core as stored) | 500 | K4Ca4Ge6F36 | 13.857 | 22 | −68480.67262 | 0.8226 8.0109 |  |  |
| Our DFT code | hse06 (the frozen core as stored) | 500 | K4Ca4Ge6F36 | 13.857 | 4 | −68343.05395 | −0.3134 8.3687 |  |  |
| Our DFT code | r2scan (the frozen core as stored) | 500 | K4Ca4Ge6F36 | 13.857 | 14 | −68480.67265 | 0.8226 8.0109 | 0.877 | 0.0236 |
| VASP | r2scan | 420 | K4Ca4Ge6F36 | 13.857 | 14 | −405.82043 |  | −2.489 | 0.3869 |
| VASP | r2scan+rvv10 | 420 | K4Ca4Ge6F36 | 13.857 | 14 | −394.16415 |  | −3.330 | 0.4147 |
| Our DFT code | r2scan | 500 | K4Ca4Ge6F36 | 13.857 | 8 | −68480.63657 | 0.8250 8.0148 | 0.916 | 0.0177 |
| Our DFT code | r2scan | 500 | K4Ca4Ge6F36 | 13.857 | 22 | −68480.63661 | 0.8250 8.0148 | 0.916 | 0.0177 |
| Our DFT code | r2scan | 500 | K4Ca4Ge6F36 | 13.857 | 8 | −68480.63657 | 0.8250 8.0148 |  |  |

Its other runs
| Program | Run | Functional | Cutoff or basis | Atoms | k-mesh | Charge | Energy (eV) | Levels round the gap (eV) |
| --- | --- | --- | --- | --- | --- | --- | --- | --- |
| VASP | supercell | pbesol | 300 eV | 100 | one point |  | −517.91436 | −2.602 −2.595 3.542 3.573 |
| VASP | supercell | pbesol | 300 eV | 99 | one point | +1 | −512.85121 | −2.481 −2.436 2.373 3.576 |
| VASP | supercell | pbesol | 300 eV | 99 | one point | +1 | −512.70455 | −2.461 −2.417 2.436 3.563 |
| VASP | supercell | pbesol | 300 eV | 99 | one point | +1 | −512.57923 | −2.551 −2.539 2.151 3.586 |
| VASP | supercell | pbesol | 300 eV | 99 | one point | -1 | −510.31041 | −1.633 0.518 3.388 3.610 |
| VASP | supercell | pbesol | 300 eV | 99 | one point |  | −511.36641 | −2.563 0.743 3.497 3.602; −2.586 −2.494 1.777 3.499 |
| VASP | supercell | pbesol | 300 eV | 99 | one point |  | −511.37599 | −2.550 0.697 3.503 3.615; −2.569 −2.508 1.721 3.504 |
| VASP | supercell | pbesol | 300 eV | 99 | one point |  | −511.36929 | −2.571 0.726 3.506 3.609; −2.590 −2.503 1.757 3.507 |
| VASP | supercell | r2scan+rvv10 | 420 eV | 100 | one point |  | −788.48565 | −3.426 −3.422 3.916 3.933 |
| VASP | supercell | r2scan+rvv10 | 420 eV | 99 | one point | +1 | −781.73049 | −3.279 −3.239 2.624 3.975 |
| VASP | supercell | r2scan+rvv10 | 420 eV | 99 | one point | -1 | −779.62891 | −2.278 0.074 3.741 4.010 |
| VASP | supercell | r2scan+rvv10 | 420 eV | 99 | one point |  | −780.56057 | −3.390 0.094 3.891 4.001; −3.406 −3.350 1.892 3.895 |
| VASP | supercell | pbesol | 300 eV | 100 | one point |  | −517.91234 | −2.604 −2.588 3.545 3.563 |
| VASP | supercell | hse06 | 420 eV | 99 | one point | +1 | −621.15379 | −4.418 −4.379 3.116 4.427 |
| VASP | supercell | hse06 | 420 eV | 100 | one point |  | −628.01300 | −4.566 −4.561 4.359 4.380 |
| VASP | supercell | hse06 | 420 eV | 99 | one point |  | −619.80716 | −4.504 −0.386 4.326 4.457; −4.518 −4.452 2.285 4.330 |
| VASP | supercell | hse06 | 420 eV | 99 | one point | -1 | −618.84837 | −3.341 −0.437 4.187 4.458 |
